# HSE06 under pressure for S2: GdMnSbO5

Its self-consistent runs, the preliminary ones and those for corrections included. Energies and band edges depend on the cutoff and k-points, and different programs and functionals share no zero. A gap that is reported also takes in k-points off these meshes
| Program | Functional | Cutoff (eV) | Cell | Å³/atom | k-points | Energy (eV) | Band edges on its mesh (eV) | Pressure (GPa) | Largest force (eV/Å) |
| --- | --- | --- | --- | --- | --- | --- | --- | --- | --- |
| Our DFT code | r2scan+rvv10 (spin) | 500 | Gd4Mn4Sb4O20 | 12.129 | 38 | −90367.83558 | 12.3317 13.6354 | −0.509 | 0.0005 |
| Our DFT code | r2scan+rvv10 (spin) | 500 | Gd4Mn4Sb4O20 | 12.251 | 38 | −90367.79238 | 12.1103 13.4236 | −2.029 | 0.0014 |
| Our DFT code | r2scan+rvv10 (spin) | 500 | Gd4Mn4Sb4O20 | 12.251 | 38 | −90367.78776 | 12.1148 13.4017 | −2.105 | 0.0020 |
| Our DFT code | r2scan+rvv10 (spin) | 500 | Gd4Mn4Sb4O20 | 12.251 | 38 | −90367.79270 | 12.1153 13.4138 | −2.149 | 0.0013 |
| Our DFT code | r2scan+rvv10 (spin) | 500 | Gd4Mn4Sb4O20 | 11.889 | 38 | −90367.78005 | 12.7769 14.0866 | 2.907 | 0.0018 |
| Our DFT code | r2scan+rvv10 (spin) | 500 | Gd4Mn4Sb4O20 | 12.374 | 38 | −90367.73317 | 11.8937 13.1954 | −3.605 | 0.0020 |
| Our DFT code | hse06 (spin) | 500 | Gd4Mn4Sb4O20 | 12.129 | 8 | −90253.27108 | 11.1315 13.9251 |  |  |
| Our DFT code | r2scan+rvv10 (spin) | 500 | Gd4Mn4Sb4O20 | 11.889 | 38 | −90367.78005 | 12.7769 14.0866 |  |  |
| Our DFT code | r2scan+rvv10 (spin) | 500 | Gd4Mn4Sb4O20 | 12.129 | 38 | −90367.83558 | 12.3317 13.6354 |  |  |
| Our DFT code | r2scan+rvv10 (spin) | 500 | Gd4Mn4Sb4O20 | 12.374 | 38 | −90367.73317 | 11.8937 13.1954 |  |  |
| Our DFT code | hse06 (spin) | 500 | Gd4Mn4Sb4O20 | 11.889 | 8 | −90253.13380 | 11.5813 14.3834 |  |  |
| Our DFT code | hse06 (spin) | 500 | Gd4Mn4Sb4O20 | 12.129 | 8 | −90253.27160 | 11.1436 13.9284 |  |  |
| Our DFT code | hse06 (spin) | 500 | Gd4Mn4Sb4O20 | 12.374 | 8 | −90253.25319 | 10.7137 13.4846 |  |  |
